# A search for the first reaction for F2-1: Y2Si3Se3F30

Its self-consistent runs, the preliminary ones and those for corrections included. Energies and band edges depend on the cutoff and k-points, and different programs and functionals share no zero
| Program | Functional | Cutoff (eV) | Cell | Å³/atom | k-points | Energy (eV) | Pressure (GPa) | Largest force (eV/Å) |
| --- | --- | --- | --- | --- | --- | --- | --- | --- |
| VASP | r2scan+rvv10 (spin) | 500 | Se4F16 | 16.294 | 8 | −138.18977 |  | 0.1447 |
| VASP | r2scan+rvv10 | 600 | Se4F16 | 14.536 | 6 | −138.24215 | 0.031 | 0.0111 |
| VASP | r2scan+rvv10 | 600 | Se4F16 | 14.631 | 6 | −138.24757 | −0.060 | 0.0100 |
| VASP | r2scan+rvv10 | 600 | Se4F16 | 14.631 | 24 | −138.24700 | −0.112 | 0.0099 |
| VASP | r2scan+rvv10 (spin) | 500 | Si1F4 | 17.475 | 8 | −36.79528 |  | 0.0254 |
| VASP | r2scan+rvv10 | 600 | Si1F4 | 14.423 | 7 | −36.85675 | 0.020 | 0.0043 |
| VASP | r2scan+rvv10 | 600 | Si1F4 | 14.460 | 8 | −36.85615 | −0.001 | 0.0003 |
| VASP | r2scan+rvv10 | 600 | Si1F4 | 14.460 | 20 | −36.85609 | −0.088 | 0.0003 |
| VASP | r2scan+rvv10 (spin) | 500 | Y4Si4F28 | 12.203 | 6 | −335.28802 |  | 0.0572 |
| VASP | r2scan+rvv10 | 600 | Y4Si4F28 | 11.975 | 4 | −335.17818 | 0.015 | 0.0069 |
| VASP | r2scan+rvv10 | 600 | Y4Si4F28 | 11.975 | 18 | −335.17823 | −0.000 | 0.0078 |
| VASP | r2scan+rvv10 (spin) | 500 | F2H2 | 8.729 | 34 | −19.13009 |  | 0.0816 |
| VASP | r2scan+rvv10 | 600 | F2H2 | 8.233 | 24 | −19.13858 | 0.002 | 0.0064 |
| VASP | r2scan+rvv10 | 600 | F2H2 | 8.233 | 111 | −19.13857 | −0.187 | 0.0071 |
| VASP | r2scan+rvv10 (spin) | 500 | Si2H4F12 | 13.967 | 11 | −111.66588 |  | 0.0742 |
| VASP | r2scan+rvv10 | 600 | Si2H4F12 | 11.137 | 6 | −111.89971 | −0.024 | 0.0258 |
| VASP | r2scan+rvv10 | 600 | Si2H4F12 | 11.155 | 8 | −111.90115 | 0.020 | 0.0039 |
| VASP | r2scan+rvv10 | 600 | Si2H4F12 | 11.155 | 34 | −111.89941 | −0.020 | 0.0042 |
| VASP | r2scan+rvv10 | 600 | F1H1 | 975.000 | 1 | −9.02222 | 0.001 | 0.0004 |
